# Charges and bonding: Sn5PbCO4, polymorph F3

Calculated with VASP (r²SCAN+rVV10 and r²SCAN).

The nominal charges in Sn5PbCO4 are Sn +2, Pb +2, C -4 and O -2.

Charges and bonding of Sn5PbCO4 in polymorph F3
Orderings: F3-1 (P1), 44 atoms, standing for 51% of the weight at 300 K; F3-22 (P1), 44 atoms, standing for 45% of the weight at 300 K
Each share includes any other orderings that were assigned to it
Method: Bader basins of the density in r²SCAN with rVV10, by critic2
Means are weighted over the orderings

Bader charges (e) and basin volumes (Å³), as each element's mean (± is the change with lighter settings, and at least 0.01)
Sn: +0.52 ± 0.01, nominal charge +2, volume 27.6, sites from -0.12 to +1.44
Pb: +0.22 ± 0.01, nominal charge +2, volume 32.1, sites from +0.10 to +0.42
C: +2.32 ± 0.01, nominal charge -4, volume 3.2, sites from +2.31 to +2.33
O: -1.29 ± 0.01, nominal charge -2, volume 14.9, sites from -1.32 to -1.25
Nominal charges are assumed with the formula, for every polymorph alike, and need not be this structure's oxidation states

Hirshfeld charges (e), as each element's mean
Sn +0.15, Pb +0.09, C +0.22, O -0.26

Least density on the line between neighbours (e/Å³), as a mean, with their mean distance and the ELF there
C–O: 2.42 at 1.29 Å, ELF 0.78
Sn–O: 0.51 at 2.20 Å, ELF 0.23
Pb–O: 0.20 at 2.73 Å, ELF 0.11, only in F3-1 (P1)
Sn–Sn: 0.19 at 3.24 Å, ELF 0.42
Sn–Pb: 0.18 at 3.27 Å, ELF 0.34
Pb–Pb: 0.08 at 3.81 Å, ELF 0.14

Range of the smooth density's electrostatic energy at the nuclei, among each element's sites (eV; not core levels: no exchange, correlation or one-centre terms)
F3-1 (P1): Sn 0.70, Pb 0.10, C 0.47, O 2.19
F3-22 (P1): Sn 0.68, Pb 0.13, C 0.52, O 2.35

Wall time and hardware
Rough PBE steps, only to start the orbitals (for the charges), in VASP at 600 eV, 44 atoms of F3-1 (P1), 26 k-points, 268 bands: 3479 s on 16 CPU cores (AMD EPYC)
r²SCAN+rVV10, self-consistent (for the charges), in VASP at 600 eV, 44 atoms of F3-1 (P1), 26 k-points, 268 bands: 3878 s on 16 CPU cores (AMD EPYC)
r²SCAN+rVV10, ELF of converged orbitals (for the charges), in VASP at 600 eV, 44 atoms of F3-1 (P1), 26 k-points, 268 bands: 55 s on 16 CPU cores (AMD EPYC)
Rough PBE steps, only to start the orbitals (for the charges' error bars), in VASP at 500 eV, 44 atoms of F3-1 (P1), 10 k-points, 268 bands: 935 s on 16 CPU cores (Intel(R) Xeon(R) Processor)
r²SCAN, self-consistent (for the charges' error bars), in VASP at 500 eV, 44 atoms of F3-1 (P1), 10 k-points, 268 bands: 1251 s on 16 CPU cores (Intel(R) Xeon(R) Processor)
Rough PBE steps, only to start the orbitals (for the charges), in VASP at 600 eV, 44 atoms of F3-22 (P1), 26 k-points, 268 bands: 3210 s on 16 CPU cores (AMD EPYC)
r²SCAN+rVV10, self-consistent (for the charges), in VASP at 600 eV, 44 atoms of F3-22 (P1), 26 k-points, 268 bands: 3301 s on 16 CPU cores (AMD EPYC)
r²SCAN+rVV10, ELF of converged orbitals (for the charges), in VASP at 600 eV, 44 atoms of F3-22 (P1), 26 k-points, 268 bands: 45 s on 16 CPU cores (AMD EPYC)
Rough PBE steps, only to start the orbitals (for the charges' error bars), in VASP at 500 eV, 44 atoms of F3-22 (P1), 10 k-points, 268 bands: 594 s on 16 CPU cores (AMD EPYC)
r²SCAN, self-consistent (for the charges' error bars), in VASP at 500 eV, 44 atoms of F3-22 (P1), 10 k-points, 268 bands: 787 s on 16 CPU cores (AMD EPYC)
Bader basins in critic2, 44 atoms of F3-1 (P1), grid 120×120×216: 15.4 s with 16 CPU threads (AMD EPYC)
Hirshfeld charges in critic2, 44 atoms of F3-1 (P1), grid 120×120×216: 25.0 s with 16 CPU threads (AMD EPYC)
Bader basins in critic2, 44 atoms of F3-22 (P1), grid 120×120×216: 13.0 s with 16 CPU threads (AMD EPYC)
Hirshfeld charges in critic2, 44 atoms of F3-22 (P1), grid 120×120×216: 21.4 s with 16 CPU threads (AMD EPYC)
